# A comparison of magnetic orders under pressure for S777: Na2Cu4TeCl8

Its self-consistent runs, the preliminary ones and those for corrections included. Energies and band edges depend on the cutoff and k-points, and different programs and functionals share no zero
| Program | Functional | Cutoff (eV) | Cell | Å³/atom | k-points | Energy (eV) | Pressure (GPa) | Largest force (eV/Å) |
| --- | --- | --- | --- | --- | --- | --- | --- | --- |
| Our DFT code | r2scan+rvv10 (spin) | 500 | Na2Cu4Te1Cl8 | 21.668 | 157 | −45167.76756 | 0.071 | 0.0017 |
| Our DFT code | r2scan+rvv10 (spin) | 500 | Na2Cu4Te1Cl8 | 21.886 | 157 | −45167.76124 | −0.249 | 0.0016 |
| Our DFT code | r2scan+rvv10 (spin) | 500 | Na2Cu4Te1Cl8 | 21.886 | 157 | −45167.76530 | −0.250 | 0.0006 |
| Our DFT code | r2scan+rvv10 (spin) | 500 | Na2Cu4Te1Cl8 | 21.886 | 157 | −45167.76512 | −0.279 | 0.0016 |
| Our DFT code | r2scan+rvv10 (spin) | 500 | Na2Cu4Te1Cl8 | 21.668 | 157 | −45167.76289 | 0.170 | 0.0018 |
| Our DFT code | r2scan+rvv10 (spin) | 500 | Na2Cu4Te1Cl8 | 21.668 | 157 | −45167.76504 | 0.082 | 0.0011 |
| Our DFT code | r2scan+rvv10 (spin) | 500 | Na2Cu4Te1Cl8 | 21.668 | 157 | −45167.76555 | 0.051 | 0.0010 |
| Our DFT code | r2scan+rvv10 (spin) | 500 | Na2Cu4Te1Cl8 | 21.239 | 157 | −45167.75271 | 0.724 | 0.0020 |
| Our DFT code | r2scan+rvv10 (spin) | 500 | Na2Cu4Te1Cl8 | 22.106 | 157 | −45167.75719 | −0.516 | 0.0018 |
| Our DFT code | r2scan+rvv10 (spin) | 500 | Na4Cu8Te2Cl16 | 21.239 | 71 | −90335.50510 | 0.738 | 0.0276 |
| Our DFT code | r2scan+rvv10 (spin) | 500 | Na4Cu8Te2Cl16 | 21.668 | 71 | −90335.53694 | 0.084 | 0.0268 |
| Our DFT code | r2scan+rvv10 (spin) | 500 | Na4Cu8Te2Cl16 | 22.106 | 71 | −90335.51802 | −0.506 | 0.0225 |
| Our DFT code | r2scan+rvv10 (spin) | 500 | Na4Cu8Te2Cl16 | 21.239 | 71 | −90335.45311 | 0.715 | 0.0328 |
| Our DFT code | r2scan+rvv10 (spin) | 500 | Na4Cu8Te2Cl16 | 21.668 | 71 | −90335.48508 | 0.060 | 0.0344 |
| Our DFT code | r2scan+rvv10 (spin) | 500 | Na4Cu8Te2Cl16 | 22.106 | 71 | −90335.46610 | −0.529 | 0.0320 |
